# A search for the first decomposition for F2-1: KY6AgAuBr21

Its self-consistent runs, the preliminary ones and those for corrections included. Energies and band edges depend on the cutoff and k-points, and different programs and functionals share no zero
| Program | Functional | Cutoff (eV) | Cell | Å³/atom | k-points | Energy (eV) | Pressure (GPa) | Largest force (eV/Å) |
| --- | --- | --- | --- | --- | --- | --- | --- | --- |
| VASP | r2scan+rvv10 (spin) | 500 | Ag1Br1 | 24.320 | 10 | −32.67743 |  | 0.0000 |
| VASP | r2scan+rvv10 | 600 | Ag1Br1 | 23.739 | 8 | −32.68647 | 0.018 | 0.0000 |
| VASP | r2scan+rvv10 | 600 | Ag1Br1 | 23.739 | 22 | −32.70513 | −0.200 | 0.0000 |
| VASP | r2scan+rvv10 (spin) | 500 | Y2Br6 | 37.447 | 10 | −135.58333 |  | 0.0166 |
| VASP | r2scan+rvv10 | 600 | Y2Br6 | 34.638 | 8 | −135.63744 | −0.008 | 0.0019 |
| VASP | r2scan+rvv10 | 600 | Y2Br6 | 34.638 | 27 | −135.64186 | −0.003 | 0.0033 |
| VASP | r2scan+rvv10 (spin) | 500 | Ag2Au2Br8 | 29.422 | 9 | −244.30902 |  | 0.1347 |
| VASP | r2scan+rvv10 | 600 | Ag2Au2Br8 | 27.607 | 9 | −244.44621 | −0.007 | 0.0087 |
| VASP | r2scan+rvv10 | 600 | Ag2Au2Br8 | 27.607 | 40 | −244.44725 | 0.019 | 0.0120 |
| VASP | r2scan+rvv10 | 600 | Ag2Au2Br8 | 27.607 | 31 | −244.44721 | 0.020 | 0.0120 |
| VASP | r2scan+rvv10 (spin) | 500 | Ag1Au1 | 17.604 | 24 | −68.32530 |  | 0.0000 |
| VASP | r2scan+rvv10 | 600 | Ag1Au1 | 17.096 | 60 | −68.33997 | −0.061 | 0.0000 |
| VASP | r2scan+rvv10 (spin) | 500 | Ag1Au1 | 17.096 | 120 | −68.32110 |  | 0.0000 |
| VASP | r2scan+rvv10 | 500 | Ag1Au1 | 17.096 | 120 | −68.32110 |  | 0.0000 |
| VASP | r2scan+rvv10 | 600 | Ag1Au1 | 17.096 | 275 | −68.34628 | −0.111 | 0.0000 |
| VASP | r2scan+rvv10 (spin) | 500 | Ag1Au3 | 17.686 | 10 | −167.12751 |  | 0.0000 |
| VASP | r2scan+rvv10 | 600 | Ag1Au3 | 17.173 | 10 | −167.26592 | −0.050 | 0.0000 |
| VASP | r2scan+rvv10 (spin) | 500 | Ag1Au3 | 17.173 | 28 | −167.25252 |  | 0.0000 |
| VASP | r2scan+rvv10 | 500 | Ag1Au3 | 17.173 | 28 | −167.25252 |  | 0.0000 |
| VASP | r2scan+rvv10 | 600 | Ag1Au3 | 17.173 | 70 | −167.28476 | −0.105 | 0.0000 |
